# Local structure and the atoms' vibrations: Na4Tl2Zn12Ag3Hg3Au36, polymorph S1779

The nominal charges in Na4Tl2Zn12Ag3Hg3Au36 are Na +1, Tl +1, Zn +2, Ag +1, Hg +1 and Au -1.

Local structure and the atoms' vibrations of polymorph S1779: near contacts, from the learned potential's harmonic phonons
| Pair | Contacts in the primitive cell | Mean length (Å) | Static variance (Å²) | Thermal σ² at 20 K (Å²) | At 300 K | Range of lengths (Å) | Range of σ² at 300 K |
| --- | --- | --- | --- | --- | --- | --- | --- |
| Na–Ag | 2 | 2.913 | 0.0000 | 0.0045 | 0.0128 | 2.910 to 2.916 | 0.0127 to 0.0128 |
| Na–Au | 40 | 2.932 | 0.0014 | 0.0042 | 0.0124 | 2.872 to 3.026 | 0.0107 to 0.0150 |
| Na–Hg | 3 | 2.935 | 0.0000 | 0.0040 | 0.0114 | 2.930 to 2.940 | 0.0112 to 0.0115 |
| Na–Tl | 3 | 2.949 | 0.0003 | 0.0038 | 0.0105 | 2.936 to 2.975 | 0.0102 to 0.0111 |
| Zn–Zn | 24 | 2.947 | 0.0010 | 0.0040 | 0.0168 | 2.889 to 3.004 | 0.0156 to 0.0180 |
| Zn–Au | 96 | 2.697 | 0.0004 | 0.0026 | 0.0098 | 2.662 to 2.747 | 0.0086 to 0.0117 |
| Ag–Ag | 1 | 2.885 | 0.0000 | 0.0026 | 0.0106 | 2.885 to 2.885 | 0.0106 to 0.0106 |
| Ag–Au | 30 | 2.913 | 0.0008 | 0.0024 | 0.0112 | 2.871 to 2.982 | 0.0097 to 0.0135 |
| Ag–Hg | 1 | 2.896 | 0.0000 | 0.0022 | 0.0101 | 2.896 to 2.896 | 0.0101 to 0.0101 |
| Tl–Ag | 1 | 2.899 | 0.0000 | 0.0022 | 0.0096 | 2.899 to 2.899 | 0.0096 to 0.0096 |
| Au–Au from 2.86 Å | 108 | 2.935 | 0.0010 | 0.0021 | 0.0119 | 2.864 to 2.998 | 0.0094 to 0.0155 |
| Au–Au from 3.33 Å | 12 | 3.423 | 0.0025 | 0.0029 | 0.0213 | 3.325 to 3.522 | 0.0199 to 0.0237 |
| Hg–Au | 30 | 2.938 | 0.0006 | 0.0020 | 0.0113 | 2.884 to 2.981 | 0.0096 to 0.0129 |
| Tl–Au | 20 | 2.967 | 0.0009 | 0.0021 | 0.0115 | 2.912 to 3.016 | 0.0099 to 0.0131 |
| Hg–Hg | 1 | 2.942 | 0.0000 | 0.0018 | 0.0093 | 2.942 to 2.942 | 0.0093 to 0.0093 |

The atoms' vibrations in S1779, where β is the reduced partition function ratio for a nominal isotope one unit heavier than the element's mean mass
| Element | Kinetic energy at 300 K (meV) | Mean force constant (N/m) | 1000 ln β per mass unit at 300 K | At 600 K |
| --- | --- | --- | --- | --- |
| Na | 42.76 | 74 | 6.43 | 1.63 |
| Zn | 40.49 | 90 | 1.00 | 0.25 |
| Ag | 39.78 | 86 | 0.36 | 0.09 |
| Au | 39.34 | 88 | 0.11 | 0.03 |
| Hg | 39.35 | 91 | 0.11 | 0.03 |
| Tl | 39.34 | 92 | 0.11 | 0.03 |

Limits and warnings
The motion is harmonic, so the peaks are symmetric. These values have no error bar of their own.
In S1779 44% of the rms force at 600 K isn't harmonic, so its values at that temperature and above are rough.
No separate long-range electric term is added to the phonons, so the splitting of longitudinal from transverse optical modes is missing at Γ and rough near it.
Neutrons are strongly absorbed by natural Hg, and that absorption is left out.

Wall time and hardware
The phonons, the pair distributions and the neutron spectra together, in the learned potential, for S1779 (60 atoms in the cell): 99 s on one H100 and 20 CPU cores, both shared with up to five other calculations.
